# A pull to the peak of the stress for F3-1: Th4Sc2Pd2O13

Its self-consistent runs, the preliminary ones and those for corrections included. Energies and band edges depend on the cutoff and k-points, and different programs and functionals share no zero. A gap that is reported also takes in k-points off these meshes
| Program | Functional | Cutoff (eV) | Cell | Å³/atom | k-points | Energy (eV) | Band edges on its mesh (eV) | Pressure (GPa) | Largest force (eV/Å) |
| --- | --- | --- | --- | --- | --- | --- | --- | --- | --- |
| Our DFT code | r2scan+rvv10 | 500 | Pd2Sc2Th4O13 | 13.300 | 13 | −78636.53035 | 11.8496 14.1938 | 0.004 | 0.0067 |
| Our DFT code | r2scan+rvv10 | 500 | Pd2Sc2Th4O13 | 13.300 | 48 | −78636.53029 | 11.8522 14.2078 | 0.005 | 0.0067 |
| Our DFT code | r2scan+rvv10 | 500 | Pd2Sc2Th4O13 | 13.358 | 22 | −78636.50540 | 11.7580 14.0621 | −1.050 | 0.0009 |
| Our DFT code | r2scan+rvv10 | 500 | Pd2Sc2Th4O13 | 13.506 | 22 | −78636.48039 | 11.5738 13.8776 | −2.742 | 0.0005 |
| Our DFT code | r2scan+rvv10 | 500 | Pd2Sc2Th4O13 | 13.476 | 22 | −78636.48481 | 11.6406 13.9317 | −2.363 | 0.0014 |
| Our DFT code | r2scan+rvv10 | 500 | Pd2Sc2Th4O13 | 13.357 | 22 | −78636.48767 | 11.7628 14.0753 | −0.996 | 0.0010 |
| Our DFT code | r2scan+rvv10 | 500 | Pd2Sc2Th4O13 | 13.344 | 22 | −78636.50657 | 11.7717 14.0736 | −0.902 | 0.0021 |
| Our DFT code | r2scan+rvv10 | 500 | Pd2Sc2Th4O13 | 13.468 | 22 | −78636.15838 | 11.5640 13.7141 | −3.374 | 0.0014 |
| Our DFT code | r2scan+rvv10 | 500 | Pd2Sc2Th4O13 | 13.488 | 22 | −78636.15922 | 11.5382 13.6888 | −3.586 | 0.0015 |
| Our DFT code | r2scan+rvv10 | 500 | Pd2Sc2Th4O13 | 13.659 | 22 | −78635.10326 | 11.3102 13.1937 | −6.390 | 0.0053 |
| Our DFT code | r2scan+rvv10 | 500 | Pd2Sc2Th4O13 | 13.701 | 22 | −78635.11881 | 11.2587 13.1438 | −6.637 | 0.0086 |
| Our DFT code | r2scan+rvv10 | 500 | Pd2Sc2Th4O13 | 13.703 | 22 | −78635.12186 | 11.2576 13.1410 | −6.596 | 0.0032 |
| Our DFT code | r2scan+rvv10 | 500 | Pd2Sc2Th4O13 | 13.890 | 22 | −78633.77823 | 11.1609 12.8021 | −8.156 | 0.0094 |
| Our DFT code | r2scan+rvv10 | 500 | Pd2Sc2Th4O13 | 13.815 | 22 | −78634.66768 | 11.1762 13.0787 | −7.438 | 0.0035 |
| Our DFT code | r2scan+rvv10 | 500 | Pd2Sc2Th4O13 | 13.740 | 22 | −78634.88175 | 11.2519 13.1757 | −5.517 | 0.0029 |
| Our DFT code | r2scan+rvv10 | 500 | Pd2Sc2Th4O13 | 13.877 | 22 | −78634.98396 | 11.0498 13.0267 | −6.148 | 0.0104 |
| Our DFT code | r2scan+rvv10 | 500 | Pd2Sc2Th4O13 | 13.911 | 22 | −78634.98323 | 11.0141 12.9935 | −6.616 | 0.0044 |
| Our DFT code | r2scan+rvv10 | 500 | Pd2Sc2Th4O13 | 13.599 | 22 | −78635.71207 | 11.3880 13.4056 | −5.277 | 0.0045 |
| Our DFT code | r2scan+rvv10 | 500 | Pd2Sc2Th4O13 | 13.593 | 22 | −78635.71204 | 11.3964 13.4157 | −5.249 | 0.0030 |
| Our DFT code | r2scan+rvv10 | 500 | Pd2Sc2Th4O13 | 13.800 | 22 | −78634.44117 | 11.1689 12.9076 | −7.524 | 0.0029 |
| Our DFT code | r2scan+rvv10 | 500 | Pd2Sc2Th4O13 | 13.770 | 22 | −78635.10974 | 11.2340 13.2101 | −7.197 | 0.0043 |
| Our DFT code | r2scan+rvv10 | 500 | Pd2Sc2Th4O13 | 13.703 | 22 | −78635.36962 | 11.3135 13.3241 | −5.863 | 0.0086 |
| Our DFT code | r2scan+rvv10 | 500 | Pd2Sc2Th4O13 | 13.690 | 22 | −78635.55718 | 11.2619 13.3333 | −4.377 | 0.0114 |
| Our DFT code | r2scan+rvv10 | 500 | Pd2Sc2Th4O13 | 13.772 | 22 | −78635.56008 | 11.1726 13.2491 | −5.513 | 0.0024 |
| Our DFT code | r2scan+rvv10 | 500 | Pd2Sc2Th4O13 | 13.649 | 22 | −78635.43208 | 11.3252 13.2729 | −5.981 | 0.0060 |
| Our DFT code | r2scan+rvv10 | 500 | Pd2Sc2Th4O13 | 13.754 | 22 | −78634.79013 | 11.1969 13.0164 | −7.075 | 0.0045 |
| Our DFT code | r2scan+rvv10 | 500 | Pd2Sc2Th4O13 | 13.745 | 22 | −78634.79761 | 11.2220 13.0253 | −6.914 | 0.0066 |
| Our DFT code | r2scan+rvv10 | 500 | Pd2Sc2Th4O13 | 13.734 | 22 | −78634.80011 | 11.2443 13.0359 | −6.820 | 0.0022 |
